# More states and competing phases in DFT: Si4SnPbO12

DFT here is VASP in r²SCAN+rVV10.

PbO2, as DFT relaxed it:
P42/mnm; a 4.964, b 4.964, c 3.413, α 90.0, β 90.0, γ 90.0
Pb 2a 0.000 0.000 0.000
O 4f 0.307 0.307 0.000
Pb has 6 O at 2.16–2.18 Å.

The relaxation of PbO2 on the coarser k-mesh, printed by the script:
step   energy/eV  volume/Å³  force/(eV/Å)  pressure/GPa  cycles
   1  -140.24211     85.017        0.0891         -1.02       9
   2  -140.24897     84.122        0.0162         0.037      10

VASP's OSZICAR for PbO2, on the final 7×5×5 k-mesh:
       N       E                     dE             d eps       ncg     rms          rms(c)
DAV:   1    -0.140243327417E+03   -0.14024E+03   -0.12698E+00  3360   0.169E+01    0.930E-01
DAV:   2    -0.140243872631E+03   -0.54521E-03   -0.63475E-02  4072   0.312E+00    0.488E-01
DAV:   3    -0.140244463064E+03   -0.59043E-03   -0.38542E-03  3472   0.813E-01    0.128E-01
DAV:   4    -0.140244632277E+03   -0.16921E-03   -0.42183E-04  3864   0.206E-01    0.272E-02
DAV:   5    -0.140244623292E+03    0.89850E-05   -0.53127E-05  3728   0.153E-01    0.839E-03
DAV:   6    -0.140244625645E+03   -0.23535E-05   -0.41159E-06  2448   0.214E-02    0.327E-03
DAV:   7    -0.140244624386E+03    0.12595E-05   -0.84931E-07  1736   0.114E-02
   1 F= -.14024462E+03 E0= -.14024462E+03  d E =-.158590E-05

Pb2O3, as DFT relaxed it:
P21/c; a 7.560, b 5.654, c 7.826, α 90.0, β 113.1, γ 90.0
Pb 4e 0.089 0.754 0.117
Pb 4e 0.611 0.740 0.144
O 4e 0.370 0.627 0.267
O 4e 0.809 0.909 0.950
O 4e 0.933 0.433 0.140
Pb has 4 or 6 O at 2.11–2.69 Å.

The relaxation of Pb2O3 on the coarser k-mesh, printed by the script:
step   energy/eV  volume/Å³  force/(eV/Å)  pressure/GPa  cycles
   1  -536.54022    313.271        0.0609        -1.263       9
   2  -536.56495    307.047        0.0654         0.287      11
   3  -536.56961    307.702        0.0067         0.031      11

VASP's OSZICAR for Pb2O3, on the final 4×4×3 k-mesh:
       N       E                     dE             d eps       ncg     rms          rms(c)
DAV:   1    -0.536642584510E+03   -0.53664E+03   -0.25674E+00  7664   0.187E+01    0.202E+00
DAV:   2    -0.536561441405E+03    0.81143E-01   -0.52324E-01  9336   0.862E+00    0.852E-01
DAV:   3    -0.536566807275E+03   -0.53659E-02   -0.76910E-02  9128   0.243E+00    0.531E-01
DAV:   4    -0.536568199351E+03   -0.13921E-02   -0.83655E-03  9080   0.842E-01    0.237E-01
DAV:   5    -0.536568669433E+03   -0.47008E-03   -0.14381E-03  8856   0.355E-01    0.444E-02
DAV:   6    -0.536568704616E+03   -0.35183E-04   -0.30067E-04  8104   0.170E-01    0.197E-02
DAV:   7    -0.536568711028E+03   -0.64119E-05   -0.66191E-05  7392   0.601E-02    0.117E-02
DAV:   8    -0.536568709495E+03    0.15331E-05   -0.92375E-06  3880   0.402E-02
   1 F= -.53656871E+03 E0= -.53656871E+03  d E =-.455911E-26

SnPbO4, as DFT relaxed it:
Cmmm; a 6.863, b 6.888, c 3.293, α 90.0, β 90.0, γ 90.0
Sn 2c 0.500 0.000 0.500
Pb 2a 0.000 0.000 0.000
O 4i 0.500 0.186 0.000
O 4h 0.798 0.000 0.500
Sn has 6 O at 2.05–2.09 Å; Pb has 6 O at 2.15–2.16 Å.

The relaxation of SnPbO4 on the coarser k-mesh, printed by the script:
step   energy/eV  volume/Å³  force/(eV/Å)  pressure/GPa  cycles
   1  -111.67951     78.723        0.0868        -1.438       9
   2  -111.68632     77.848        0.0073         0.057      10

VASP's OSZICAR for SnPbO4, on the final 7×5×5 k-mesh:
       N       E                     dE             d eps       ncg     rms          rms(c)
DAV:   1    -0.111765541413E+03   -0.11177E+03   -0.30291E+00  5552   0.387E+01    0.254E+00
DAV:   2    -0.111687468252E+03    0.78073E-01   -0.22085E-01  5656   0.193E+01    0.158E+00
DAV:   3    -0.111690160808E+03   -0.26926E-02   -0.33275E-02  4328   0.148E+00    0.758E-01
DAV:   4    -0.111690255137E+03   -0.94328E-04   -0.31033E-03  5760   0.174E+00    0.210E-01
DAV:   5    -0.111690179915E+03    0.75221E-04   -0.53292E-04  5512   0.548E-01    0.350E-02
DAV:   6    -0.111690173434E+03    0.64815E-05   -0.71093E-05  5440   0.938E-02    0.145E-02
DAV:   7    -0.111690170882E+03    0.25522E-05   -0.10171E-06  2272   0.678E-02    0.931E-03
DAV:   8    -0.111690170215E+03    0.66650E-06   -0.88340E-07  2232   0.370E-02
   1 F= -.11169017E+03 E0= -.11169017E+03  d E =-.111370E-10

Pb3O4, as DFT relaxed it:
P42/mbc; a 8.821, b 8.821, c 6.608, α 90.0, β 90.0, γ 90.0
Pb 8h 0.161 0.856 0.500
Pb 4d 0.000 0.500 0.750
O 8h 0.863 0.406 0.500
O 8g 0.172 0.328 0.750
Pb has 3 or 6 O at 2.15–2.33 Å.

The relaxation of Pb3O4 on the coarser k-mesh, printed by the script:
step   energy/eV  volume/Å³  force/(eV/Å)  pressure/GPa  cycles
   1  -792.21768    529.253        0.0635        -1.133       9
   2  -792.27218    518.736         0.067        -0.239      11
   3  -792.28348    514.179        0.0127         0.021      11

VASP's OSZICAR for Pb3O4, on the final 4×3×3 k-mesh:
       N       E                     dE             d eps       ncg     rms          rms(c)
DAV:   1    -0.792292089677E+03   -0.79229E+03   -0.42488E+00  3948   0.185E+01    0.176E+00
DAV:   2    -0.792298979384E+03   -0.68897E-02   -0.68507E-01  5192   0.450E+00    0.925E-01
DAV:   3    -0.792303780764E+03   -0.48014E-02   -0.57064E-02  5496   0.126E+00    0.494E-01
DAV:   4    -0.792305535891E+03   -0.17551E-02   -0.11549E-02  5432   0.114E+00    0.179E-01
DAV:   5    -0.792305218643E+03    0.31725E-03   -0.20957E-03  5680   0.360E-01    0.428E-02
DAV:   6    -0.792305255534E+03   -0.36891E-04   -0.55648E-04  5392   0.147E-01    0.199E-02
DAV:   7    -0.792305257219E+03   -0.16851E-05   -0.32408E-05  2960   0.551E-02
   1 F= -.79230526E+03 E0= -.79230526E+03  d E =-.378972E-48

SiPb2O4, as DFT relaxed it:
C2/c; a 12.155, b 7.566, c 19.549, α 90.0, β 100.2, γ 90.0
Si 8f 0.498 0.659 0.170
Si 8f 0.494 0.091 0.170
Pb 8f 0.240 0.125 0.842
Pb 8f 0.768 0.126 0.841
Pb 8f 0.119 0.124 0.987
Pb 8f 0.623 0.125 0.992
O 8f 0.710 0.878 0.044
O 8f 0.711 0.372 0.045
O 8f 0.885 0.089 0.121
O 8f 0.378 0.156 0.123
O 8f 0.111 0.108 0.142
O 8f 0.602 0.149 0.137
O 8f 0.493 0.875 0.173
O 4e 0.500 0.588 0.250
O 4e 0.500 0.162 0.250
Si has 4 O at 1.62–1.65 Å; Pb has 3 or 5 O at 2.20–2.73 Å.

The relaxation of SiPb2O4 on the coarser k-mesh, printed by the script:
step    energy/eV  volume/Å³  force/(eV/Å)  pressure/GPa  cycles
   1  -1259.09289    929.667        0.3365        -3.122       8
   2  -1259.34113    911.165         0.325        -2.442      12
   3  -1259.48929    900.282        0.2791        -1.628      11
   4  -1259.58998    891.875        0.1849        -1.035      11
   5  -1259.56122    878.757        0.1931         0.753      11
   6  -1259.61134    883.467        0.1646          0.26      11
   7  -1259.61918    882.679        0.1379          0.13      12
   8  -1259.63609    885.204        0.0687        -0.055      12
   9  -1259.63522    884.108         0.097        -0.041      13
  10  -1259.63877    884.605        0.0118        -0.024      13

VASP's OSZICAR for SiPb2O4, on the final 4×4×2 k-mesh:
       N       E                     dE             d eps       ncg     rms          rms(c)
DAV:   1    -0.125968805921E+04   -0.12597E+04   -0.10328E+01 11535   0.180E+01    0.546E+00
DAV:   2    -0.125970325771E+04   -0.15198E-01   -0.10050E+00 15555   0.517E+00    0.462E+00
DAV:   3    -0.125972210448E+04   -0.18847E-01   -0.42597E-01 15150   0.290E+00    0.154E+00
DAV:   4    -0.125969089222E+04    0.31212E-01   -0.12050E-01 15615   0.171E+00    0.287E-01
DAV:   5    -0.125969158380E+04   -0.69157E-03   -0.12661E-02 15195   0.408E-01    0.110E-01
DAV:   6    -0.125969144873E+04    0.13507E-03   -0.61938E-04 13455   0.192E-01    0.538E-02
DAV:   7    -0.125969148982E+04   -0.41095E-04   -0.39753E-04 13380   0.867E-02    0.346E-02
DAV:   8    -0.125969148123E+04    0.85864E-05   -0.30572E-05  6855   0.495E-02
   1 F= -.12596915E+04 E0= -.12596915E+04  d E =-.350625E-21
